# More states and competing phases in DFT: Na3LiGa2Cu3Ag3I12

DFT here is VASP in r²SCAN+rVV10.

GaI, as DFT relaxed it:
Cmcm; a 4.136, b 14.700, c 4.574, α 90.0, β 90.0, γ 90.0
Ga 4c 0.500 0.971 0.250
I 4c 0.000 0.847 0.250
Ga has 2 I at 2.76 Å.

The relaxation of GaI on the coarser k-mesh, printed by the script:
step  energy/eV  volume/Å³  force/(eV/Å)  pressure/GPa  cycles
   1   -72.1361    136.154        0.0617         0.288      16
   2  -72.14024    138.892        0.0727        -0.007      11
   3  -72.14518    139.504        0.0053         0.008      10
   4  -72.14542     139.06        0.0033         0.014      12

VASP's OSZICAR for GaI, on the final 6×5×3 k-mesh:
       N       E                     dE             d eps       ncg     rms          rms(c)
DAV:   1    -0.722330186681E+02   -0.72233E+02   -0.15980E+00  2744   0.110E+01    0.422E+00
DAV:   2    -0.721860432722E+02    0.46975E-01   -0.21855E-01  2736   0.512E+00    0.300E+00
DAV:   3    -0.721858091873E+02    0.23408E-03   -0.47183E-02  3428   0.135E+00    0.240E+00
DAV:   4    -0.721875088677E+02   -0.16997E-02   -0.18642E-02  3536   0.521E-01    0.102E+00
DAV:   5    -0.721861880364E+02    0.13208E-02   -0.33397E-03  2240   0.430E-01    0.546E-01
DAV:   6    -0.721858235364E+02    0.36450E-03   -0.67469E-04  2640   0.124E-01    0.699E-01
DAV:   7    -0.721863128906E+02   -0.48935E-03   -0.94013E-05  2448   0.974E-02    0.539E-01
DAV:   8    -0.721861534635E+02    0.15943E-03   -0.14435E-05  2112   0.183E-02    0.216E-01
DAV:   9    -0.721860994698E+02    0.53994E-04   -0.81035E-07  1940   0.101E-02    0.918E-02
DAV:  10    -0.721860698536E+02    0.29616E-04   -0.49642E-07  1820   0.593E-03    0.174E-02
DAV:  11    -0.721860690093E+02    0.84438E-06   -0.10989E-07  1820   0.330E-03
   1 F= -.72186069E+02 E0= -.72186069E+02  d E =-.184088E-11

GaI2, as DFT relaxed it:
R3c; a 25.255, b 25.255, c 7.581, α 90.0, β 90.0, γ 120.0
Ga 18b 0.817 0.320 0.435
Ga 18b 0.863 0.528 0.438
I 18b 0.166 0.755 0.988
I 18b 0.077 0.568 0.948
I 18b 0.766 0.337 0.832
I 18b 0.994 0.256 0.343
Ga has 4 or 7 I at 2.54–3.66 Å.

The relaxation of GaI2 on the coarser k-mesh, printed by the script:
step   energy/eV  volume/Å³  force/(eV/Å)  pressure/GPa  cycles
   1  -732.90183   1561.747        0.0793        -0.622      22
   2  -733.01952   1530.704        0.0773        -0.548      10
   3  -733.17836   1484.708        0.0702         -0.45      14
   4  -733.28215   1441.847        0.0511        -0.303      10
   5  -733.31871   1395.849        0.0251        -0.019      12

VASP's OSZICAR for GaI2, on the final 3×2×2 k-mesh:
       N       E                     dE             d eps       ncg     rms          rms(c)
DAV:   1    -0.733406908628E+03   -0.73341E+03   -0.96555E+00  2272   0.125E+01    0.913E+00
DAV:   2    -0.733324389717E+03    0.82519E-01   -0.11483E+00  2976   0.489E+00    0.707E+00
DAV:   3    -0.733348140549E+03   -0.23751E-01   -0.20595E-01  3312   0.139E+00    0.564E+00
DAV:   4    -0.733355624912E+03   -0.74844E-02   -0.97971E-02  3592   0.585E-01    0.469E+00
DAV:   5    -0.733353234692E+03    0.23902E-02   -0.58117E-02  3784   0.300E-01    0.255E+00
DAV:   6    -0.733357702483E+03   -0.44678E-02   -0.29847E-03  2816   0.168E-01    0.288E+00
DAV:   7    -0.733044884301E+03    0.31282E+00   -0.61721E+00  2792   0.191E+00    0.172E+01
DAV:   8    -0.733351804810E+03   -0.30692E+00   -0.28473E+00  3180   0.161E+00    0.907E-01
DAV:   9    -0.733354800207E+03   -0.29954E-02   -0.23766E-02  2840   0.482E-01    0.322E-01
DAV:  10    -0.733353738076E+03    0.10621E-02   -0.83946E-04  3328   0.739E-02    0.108E+00
DAV:  11    -0.733353766340E+03   -0.28264E-04   -0.64646E-04  2696   0.226E-02    0.205E+00
DAV:  12    -0.733354411957E+03   -0.64562E-03   -0.17993E-03  2664   0.375E-02    0.258E-01
DAV:  13    -0.733354048526E+03    0.36343E-03   -0.11108E-04  2032   0.207E-02    0.805E-01
DAV:  14    -0.733354063172E+03   -0.14646E-04   -0.20564E-05  1792   0.101E-02    0.741E-01
DAV:  15    -0.733354478269E+03   -0.41510E-03   -0.17759E-04  1984   0.116E-02    0.844E-02
DAV:  16    -0.733354602179E+03   -0.12391E-03   -0.55769E-06  1392   0.825E-03    0.620E-02
DAV:  17    -0.733354669640E+03   -0.67461E-04   -0.54144E-06  1320   0.676E-03    0.170E-01
DAV:  18    -0.733354618290E+03    0.51351E-04   -0.35060E-06  1252   0.786E-03    0.137E-01
DAV:  19    -0.733354567124E+03    0.51166E-04   -0.16347E-06  1208   0.504E-03    0.845E-02
DAV:  20    -0.733354539883E+03    0.27241E-04   -0.11107E-06  1176   0.465E-03    0.543E-02
DAV:  21    -0.733354522582E+03    0.17301E-04   -0.72606E-07  1128   0.320E-03    0.313E-02
DAV:  22    -0.733354504776E+03    0.17805E-04   -0.54756E-07  1084   0.331E-03    0.108E-02
DAV:  23    -0.733354498040E+03    0.67362E-05   -0.42977E-07  1040   0.240E-03
   1 F= -.73335450E+03 E0= -.73335450E+03  d E =-.100474E-11

GaI3, as DFT relaxed it:
P21/c; a 9.568, b 6.039, c 11.842, α 90.0, β 107.8, γ 90.0
Ga 4e 0.802 0.997 0.951
I 4e 0.666 0.249 0.787
I 4e 0.669 0.743 0.050
I 4e 0.998 0.231 0.119
Ga has 4 I at 2.50–2.68 Å.

The relaxation of GaI3 on the coarser k-mesh, printed by the script:
step   energy/eV  volume/Å³  force/(eV/Å)  pressure/GPa  cycles
   1  -344.60851    694.482        0.0638        -0.476      42
   2  -344.64097    680.684        0.0608        -0.345      12
   3  -344.67658    664.292        0.0458        -0.179      14
   4  -344.68569    647.423        0.0192         0.012       9
   5  -344.68731     647.62        0.0209         0.011      10
   6  -344.68831    651.595        0.0118        -0.039      12

VASP's OSZICAR for GaI3, on the final 4×3×2 k-mesh:
       N       E                     dE             d eps       ncg     rms          rms(c)
DAV:   1    -0.344724861995E+03   -0.34472E+03   -0.41768E+00  2640   0.114E+01    0.638E+00
DAV:   2    -0.344687103107E+03    0.37759E-01   -0.37880E-01  3328   0.427E+00    0.423E+00
DAV:   3    -0.344691824523E+03   -0.47214E-02   -0.10022E-01  3656   0.145E+00    0.303E+00
DAV:   4    -0.344694434932E+03   -0.26104E-02   -0.25896E-02  3912   0.440E-01    0.264E+00
DAV:   5    -0.344693374506E+03    0.10604E-02   -0.54861E-03  3928   0.209E-01    0.218E+00
DAV:   6    -0.344691450041E+03    0.19245E-02   -0.94167E-03  3080   0.429E-01    0.349E+00
DAV:   7    -0.344691691360E+03   -0.24132E-03   -0.41061E-03  3116   0.317E-01    0.698E-01
DAV:   8    -0.344691946750E+03   -0.25539E-03   -0.15960E-03  3008   0.874E-02    0.103E+00
DAV:   9    -0.344691761498E+03    0.18525E-03   -0.20416E-04  3700   0.366E-02    0.874E-01
DAV:  10    -0.344691551191E+03    0.21031E-03   -0.95936E-05  2616   0.317E-02    0.660E-01
DAV:  11    -0.344693116321E+03   -0.15651E-02   -0.23835E-03  2788   0.202E-01    0.233E+00
DAV:  12    -0.344693488941E+03   -0.37262E-03   -0.17736E-03  2960   0.886E-02    0.235E+00
DAV:  13    -0.344692024088E+03    0.14649E-02   -0.56005E-04  2992   0.953E-02    0.114E+00
DAV:  14    -0.344691382883E+03    0.64121E-03   -0.49900E-04  3216   0.575E-02    0.518E-01
DAV:  15    -0.344691043438E+03    0.33945E-03   -0.46502E-05  3200   0.254E-02    0.225E-01
DAV:  16    -0.344691066685E+03   -0.23246E-04   -0.53346E-06  2064   0.108E-02    0.245E-01
DAV:  17    -0.344690895476E+03    0.17121E-03   -0.44504E-06  1808   0.239E-02    0.638E-02
DAV:  18    -0.344690873944E+03    0.21532E-04   -0.21173E-06  1616   0.112E-02    0.440E-02
DAV:  19    -0.344690847006E+03    0.26939E-04   -0.13110E-06  1536   0.598E-03    0.154E-02
DAV:  20    -0.344690839039E+03    0.79668E-05   -0.78414E-07  1512   0.712E-03    0.906E-03
DAV:  21    -0.344690818841E+03    0.20197E-04   -0.70227E-07  1536   0.385E-03    0.164E-02
DAV:  22    -0.344690821439E+03   -0.25976E-05   -0.53395E-07  1528   0.461E-03
   1 F= -.34469082E+03 E0= -.34469082E+03  d E =-.423628E-21

CuI, as DFT relaxed it:
F-43m; a 5.984, b 5.984, c 5.984, α 90.0, β 90.0, γ 90.0
Cu 4a 0.000 0.000 0.000
I 4c 0.250 0.250 0.250
Cu has 4 I at 2.59 Å.

The relaxation of CuI on the coarser k-mesh, printed by the script:
step  energy/eV  volume/Å³  force/(eV/Å)  pressure/GPa  cycles
   1  -35.21668      54.25             0        -0.625       8
   2  -35.21744     53.173             0         0.251      11
   3  -35.21813     53.573             0        -0.071      11

VASP's OSZICAR for CuI, on the final 7×7×7 k-mesh:
       N       E                     dE             d eps       ncg     rms          rms(c)
DAV:   1    -0.353660454538E+02   -0.35366E+02   -0.15287E+00  1536   0.102E+01    0.426E+00
DAV:   2    -0.352813486466E+02    0.84697E-01   -0.21625E+00  1776   0.159E+01    0.263E+00
DAV:   3    -0.352251609474E+02    0.56188E-01   -0.43620E-01  1728   0.582E+00    0.629E-01
DAV:   4    -0.352254848214E+02   -0.32387E-03   -0.75972E-03  1696   0.671E-01    0.438E-01
DAV:   5    -0.352255708837E+02   -0.86062E-04   -0.44479E-04  1728   0.873E-02    0.798E-02
DAV:   6    -0.352255584438E+02    0.12440E-04   -0.70327E-05  1824   0.758E-02    0.126E-02
DAV:   7    -0.352255599090E+02   -0.14652E-05   -0.35249E-06  1744   0.832E-03    0.641E-03
DAV:   8    -0.352255597568E+02    0.15217E-06   -0.11685E-06  1632   0.104E-02
   1 F= -.35225560E+02 E0= -.35225560E+02  d E =-.160410E-21

NaI, as DFT relaxed it:
Fm-3m; a 6.393, b 6.393, c 6.393, α 90.0, β 90.0, γ 90.0
Na 4a 0.000 0.000 0.000
I 4b 0.500 0.000 0.000
Na has 6 I at 3.20 Å.

The relaxation of NaI on the coarser k-mesh, printed by the script:
step  energy/eV  volume/Å³  force/(eV/Å)  pressure/GPa  cycles
   1  -30.58025     66.655             0        -0.348      11
   2  -30.58191     65.331             0         -0.01      10

VASP's OSZICAR for NaI, on the final 6×6×6 k-mesh:
       N       E                     dE             d eps       ncg     rms          rms(c)
DAV:   1    -0.305935900810E+02   -0.30594E+02   -0.49303E-01   684   0.444E+00    0.155E+00
DAV:   2    -0.305846030360E+02    0.89870E-02   -0.35191E-02   800   0.178E+00    0.111E+00
DAV:   3    -0.305829560221E+02    0.16470E-02   -0.88199E-03   816   0.832E-01    0.106E-01
DAV:   4    -0.305827688035E+02    0.18722E-03   -0.66542E-04   852   0.227E-01    0.465E-02
DAV:   5    -0.305826507345E+02    0.11807E-03   -0.51509E-05   732   0.445E-02    0.153E-02
DAV:   6    -0.305826125908E+02    0.38144E-04   -0.34429E-06   860   0.121E-02    0.779E-03
DAV:   7    -0.305826044087E+02    0.81821E-05   -0.20701E-07   708   0.300E-03    0.255E-03
DAV:   8    -0.305826046063E+02   -0.19761E-06   -0.82112E-09   432   0.666E-04
   1 F= -.30582605E+02 E0= -.30582605E+02  d E =-.226090E-12

CuAgI2, as DFT relaxed it:
I-42d; a 6.319, b 6.319, c 12.183, α 90.0, β 90.0, γ 90.0
Cu 4b 0.500 0.500 0.000
Ag 4a 0.000 0.000 0.000
I 8d 0.219 0.750 0.625
Cu has 4 I at 2.59 Å; Ag has 4 I at 2.82 Å.

The relaxation of CuAgI2 on the coarser k-mesh, printed by the script:
step   energy/eV  volume/Å³  force/(eV/Å)  pressure/GPa  cycles
   1  -157.61802    247.317        0.0041        -0.659      11
   2  -157.62566    242.403        0.0085         0.118      13
   3  -157.62611    243.255        0.0007        -0.017      15

VASP's OSZICAR for CuAgI2, on the final 4×4×4 k-mesh:
       N       E                     dE             d eps       ncg     rms          rms(c)
DAV:   1    -0.157648780077E+03   -0.15765E+03   -0.16232E+00  2444   0.221E+01    0.208E+00
DAV:   2    -0.157639640422E+03    0.91397E-02   -0.49512E-01  2696   0.108E+01    0.175E+00
DAV:   3    -0.157629720388E+03    0.99200E-02   -0.80608E-02  2328   0.376E+00    0.112E+00
DAV:   4    -0.157631336504E+03   -0.16161E-02   -0.21852E-02  2592   0.176E+00    0.410E-01
DAV:   5    -0.157631064051E+03    0.27245E-03   -0.71433E-03  2424   0.123E+00    0.133E-01
DAV:   6    -0.157631056764E+03    0.72870E-05   -0.11488E-03  2552   0.452E-01    0.916E-02
DAV:   7    -0.157631091696E+03   -0.34932E-04   -0.14150E-04  2640   0.186E-01    0.383E-02
DAV:   8    -0.157631097461E+03   -0.57657E-05   -0.20779E-05  2368   0.770E-02    0.103E-02
DAV:   9    -0.157631096348E+03    0.11139E-05   -0.79557E-06  1264   0.439E-02
   1 F= -.15763110E+03 E0= -.15763110E+03  d E =-.701244E-37

LiGaI4, as DFT relaxed it:
P21/c; a 8.052, b 7.361, c 14.688, α 90.0, β 92.8, γ 90.0
Li 4e 0.852 0.994 0.622
Ga 4e 0.703 0.825 0.401
I 4e 0.063 0.330 0.686
I 4e 0.314 0.171 0.944
I 4e 0.812 0.151 0.432
I 4e 0.568 0.316 0.195
Li has 6 I at 2.87–3.12 Å; Ga has 4 I at 2.54–2.59 Å.

The relaxation of LiGaI4 on the coarser k-mesh, printed by the script:
step   energy/eV  volume/Å³  force/(eV/Å)  pressure/GPa  cycles
   1  -469.68773    940.858        0.0694        -0.423      17
   2  -469.75293    922.152        0.0769        -0.318       9
   3  -469.84059    896.224        0.0574        -0.196      10
   4  -469.88798    870.565        0.0419        -0.016       9
   5  -469.88938    864.282        0.0179          0.05      11
   6  -469.89202    869.537        0.0132        -0.007      11

VASP's OSZICAR for LiGaI4, on the final 3×3×2 k-mesh:
       N       E                     dE             d eps       ncg     rms          rms(c)
DAV:   1    -0.469958768245E+03   -0.46996E+03   -0.60977E+00  2112   0.119E+01    0.732E+00
DAV:   2    -0.469928770915E+03    0.29997E-01   -0.48440E-01  2872   0.404E+00    0.498E+00
DAV:   3    -0.469935687928E+03   -0.69170E-02   -0.11173E-01  2784   0.155E+00    0.263E+00
DAV:   4    -0.469935492976E+03    0.19495E-03   -0.22035E-02  3312   0.584E-01    0.241E+00
DAV:   5    -0.469934046136E+03    0.14468E-02   -0.38968E-03  3504   0.163E-01    0.161E+00
DAV:   6    -0.469930905275E+03    0.31409E-02   -0.26839E-03  2376   0.272E-01    0.185E+00
DAV:   7    -0.469933083323E+03   -0.21780E-02   -0.65534E-04  2432   0.112E-01    0.440E-01
DAV:   8    -0.469933053624E+03    0.29699E-04   -0.24437E-04  2840   0.318E-02    0.543E-01
DAV:   9    -0.469932764083E+03    0.28954E-03   -0.10987E-05  1760   0.162E-02    0.307E-01
DAV:  10    -0.469932618323E+03    0.14576E-03   -0.37797E-06  1616   0.108E-02    0.104E-01
DAV:  11    -0.469932387346E+03    0.23098E-03   -0.39918E-06  1584   0.899E-03    0.152E-01
DAV:  12    -0.469932423894E+03   -0.36548E-04   -0.23803E-06  1552   0.112E-02    0.110E-01
DAV:  13    -0.469932473950E+03   -0.50056E-04   -0.25715E-06  1520   0.667E-03    0.577E-02
DAV:  14    -0.469932502210E+03   -0.28260E-04   -0.13812E-06  1488   0.901E-03    0.258E-02
DAV:  15    -0.469932521813E+03   -0.19603E-04   -0.12665E-06  1472   0.371E-03    0.616E-03
DAV:  16    -0.469932525703E+03   -0.38899E-05   -0.47535E-07  1472   0.417E-03
   1 F= -.46993253E+03 E0= -.46993253E+03  d E =-.211294E-13

NaGaI4, as DFT relaxed it:
P21/c; a 8.289, b 7.524, c 15.151, α 90.0, β 92.2, γ 90.0
Na 4e 0.153 0.000 0.371
Ga 4e 0.292 0.810 0.598
I 4e 0.941 0.346 0.321
I 4e 0.684 0.160 0.052
I 4e 0.201 0.136 0.574
I 4e 0.453 0.288 0.804
Na has 6 I at 3.10–3.25 Å; Ga has 4 I at 2.54–2.61 Å.

The relaxation of NaGaI4 on the coarser k-mesh, printed by the script:
step   energy/eV  volume/Å³  force/(eV/Å)  pressure/GPa  cycles
   1   -467.4649   1001.387        0.1194        -0.329      20
   2   -467.5106    981.481        0.1258        -0.197      11
   3  -467.55081    963.662        0.0857        -0.109       9
   4  -467.57125    944.326        0.0319             0      11

VASP's OSZICAR for NaGaI4, on the final 3×3×2 k-mesh:
       N       E                     dE             d eps       ncg     rms          rms(c)
DAV:   1    -0.467634660632E+03   -0.46763E+03   -0.57234E+00  2216   0.108E+01    0.680E+00
DAV:   2    -0.467598086555E+03    0.36574E-01   -0.49033E-01  2960   0.428E+00    0.471E+00
DAV:   3    -0.467602723342E+03   -0.46368E-02   -0.12546E-01  3080   0.165E+00    0.262E+00
DAV:   4    -0.467602458729E+03    0.26461E-03   -0.19533E-02  3712   0.457E-01    0.243E+00
DAV:   5    -0.467601106373E+03    0.13524E-02   -0.34515E-03  3144   0.137E-01    0.179E+00
DAV:   6    -0.467597034846E+03    0.40715E-02   -0.43993E-03  2528   0.347E-01    0.243E+00
DAV:   7    -0.467599649884E+03   -0.26150E-02   -0.91665E-04  2752   0.150E-01    0.490E-01
DAV:   8    -0.467599595558E+03    0.54326E-04   -0.38574E-04  3144   0.329E-02    0.624E-01
DAV:   9    -0.467599179256E+03    0.41630E-03   -0.22725E-05  2024   0.202E-02    0.312E-01
DAV:  10    -0.467598893796E+03    0.28546E-03   -0.65393E-06  1648   0.128E-02    0.952E-02
DAV:  11    -0.467598794957E+03    0.98838E-04   -0.72081E-06  1608   0.956E-03    0.159E-01
DAV:  12    -0.467598827444E+03   -0.32487E-04   -0.21210E-06  1536   0.769E-03    0.117E-01
DAV:  13    -0.467598861501E+03   -0.34057E-04   -0.16926E-06  1536   0.711E-03    0.710E-02
DAV:  14    -0.467598901137E+03   -0.39636E-04   -0.16229E-06  1528   0.510E-03    0.204E-02
DAV:  15    -0.467598913871E+03   -0.12734E-04   -0.10247E-06  1488   0.534E-03    0.395E-03
DAV:  16    -0.467598921954E+03   -0.80835E-05   -0.59064E-07  1488   0.375E-03    0.926E-03
DAV:  17    -0.467598927105E+03   -0.51504E-05   -0.40122E-07  1472   0.363E-03
   1 F= -.46759893E+03 E0= -.46759893E+03  d E =-.398353E-11
